# The linear electro-optic effect: LiSn2Pd2Cl9, polymorph S1

The nominal charges in LiSn2Pd2Cl9 are Li +1, Sn +2, Pd +2 and Cl -1.

The modes are from r²SCAN+rVV10, and the response to a field from r²SCAN, in our DFT code.

A field changes the inverse of ε∞ by r times the field, which is the linear electro-optic effect. In a field too fast for the crystal to change its shape, r has two parts. The electrons' is −4d/n⁴ along a principal axis, from the second-harmonic tensor d that was calculated with the piezoelectricity. In pm/V, with the light's pairs xx, yy, zz, yz, xz and xy as rows and the field along x, y and z as columns, it is:

```
 0.166   0.279   0.411
-0.549   0.080   1.034
-0.402  -0.578  -2.155
-0.163   1.073  -0.432
 0.438  -0.300  -0.662
 0.214  -0.539  -0.317
```

The ions' part comes from modes that both carry a dipole p and have a Raman tensor R. A field E moves the mode by p·E/ω², which changes ε∞ by 4πR/V times that. The dipoles and tensors are those calculated for the infrared and Raman spectra. Each mode gives the following to r₁₂, the largest entry of the whole, and to its own largest entry, in pm/V:

| cm⁻¹ | Symmetry | Size of p (e/√amu) | Size of R (Å²/√amu) | To r₁₂ | Its largest |
| --- | --- | --- | --- | --- | --- |
| 33.4 | A | 0.0190 | 0.691 | -0.0969 | 0.5843 |
| 44.1 | A | 0.0588 | 1.101 | -0.6246 | 0.7128 |
| 56.1 | A | 0.0208 | 1.515 | 0.3482 | 0.5117 |
| 62.3 | A | 0.0499 | 0.818 | -0.4380 | 0.4380 |
| 68.3 | A | 0.0605 | 0.806 | -0.3091 | 0.3091 |
| 74.0 | A | 0.0938 | 1.078 | 0.0253 | 0.5843 |
| 78.0 | A | 0.1293 | 0.599 | -0.4120 | 0.5372 |
| 81.5 | A | 0.1510 | 0.743 | 0.0081 | 0.7525 |
| 87.9 | A | 0.1013 | 0.755 | -0.2790 | 0.3817 |
| 89.4 | A | 0.0705 | 0.879 | 0.2087 | 0.2444 |
| 99.2 | A | 0.1101 | 1.060 | -0.1833 | 0.3422 |
| 101.1 | A | 0.1414 | 0.569 | 0.1929 | 0.3064 |
| 105.8 | A | 0.0762 | 1.027 | 0.0904 | 0.1741 |
| 108.4 | A | 0.2853 | 1.375 | -1.2134 | 1.2134 |
| 114.9 | A | 0.0763 | 0.704 | -0.0151 | 0.2027 |
| 120.6 | A | 0.2835 | 1.506 | 0.0884 | 1.4111 |
| 122.5 | A | 0.1044 | 0.604 | -0.0568 | 0.2034 |
| 132.5 | A | 0.0728 | 1.295 | -0.0073 | 0.2180 |
| 145.5 | A | 0.1592 | 1.503 | 0.2963 | 0.2963 |
| 150.4 | A | 0.1837 | 1.630 | -0.1355 | 0.6160 |
| 168.5 | A | 0.1276 | 1.433 | -0.2608 | 0.2608 |
| 172.4 | A | 0.2447 | 2.611 | -0.0236 | 0.6766 |
| 189.5 | A | 0.1326 | 2.406 | -0.3813 | 0.3813 |
| 193.1 | A | 0.2983 | 2.379 | -0.0358 | 0.9112 |
| 197.9 | A | 0.3966 | 1.177 | 0.0581 | 0.4360 |
| 224.3 | A | 0.1486 | 3.313 | -0.2840 | 0.3865 |
| 234.8 | A | 0.1797 | 2.025 | 0.0557 | 0.1770 |
| 265.7 | A | 0.3594 | 2.157 | 0.1052 | 0.4022 |
| 274.5 | A | 0.1023 | 2.510 | 0.2128 | 0.2128 |
| 281.5 | A | 0.0379 | 4.255 | -0.0332 | 0.0770 |
| 304.0 | A | 0.3307 | 2.722 | -0.1529 | 0.2935 |
| 307.1 | A | 0.5445 | 1.601 | 0.2672 | 0.4792 |
| 318.9 | A | 0.1312 | 4.588 | 0.0065 | 0.1465 |
| 320.3 | A | 0.2309 | 1.657 | 0.0766 | 0.1240 |
| 325.5 | A | 0.3908 | 3.051 | -0.0020 | 0.6755 |
| 338.5 | A | 0.2897 | 1.878 | 0.0506 | 0.1631 |
| 348.9 | A | 0.2064 | 2.620 | -0.0696 | 0.2129 |
| 349.7 | A | 0.5803 | 2.999 | 0.1273 | 0.7921 |
| 356.7 | A | 0.3212 | 5.700 | 0.1443 | 0.5315 |

Together with the electrons' part, the tensor at zero strain is:

```
-0.225  -2.373  -0.666
-0.245   1.259   1.701
-0.778  -1.898  -2.274
-0.432   0.786  -0.520
 0.373   1.086  -1.718
 0.753  -0.335  -0.008
```

So r₁₂ is 0.279 from the electrons plus -2.652 from the ions, or -2.373 pm/V. The estimate for d gives an error of 0.038, an error of 0.382 Å² in each atom's Raman slopes 0.306, the tests of the frequencies 0.002 and the error of ε∞ 0.026, which is 0.310 in quadrature. A slow field also strains the crystal, which adds a part that isn't included. The light's frequency is taken as zero.

The error bars are numerical, and rounded up. They leave out the functional's own error, which is usually the larger, and all effects of temperature.
